# Thermoelectric transport: K3AgSe2O6, polymorph F3

The nominal charges in K3AgSe2O6 are K +1, Ag +1, Se +4 and O -2.

Seebeck coefficient from the bands alone at 300 K, by net doping, for F3-1 with a gap of 6.82 eV, in μV/K (VASP, r²SCAN without spin–orbit coupling; BoltzTraP2; ± is the largest change with a tenth of the k-points left out)
| State | Carriers | 10¹⁸ per cm³ | 10¹⁹ | 10²⁰ | 10¹⁹, with the rate following the density of states |
| --- | --- | --- | --- | --- | --- |
| F3-1 | holes (too heavy for band transport) | +732 | +534 ± 2 | +337 | +507 |
| F3-1 | electrons | −618 | −420 ± 9 | −229 | −347 |

No power factor or zT
Neither is given for holes and electrons, since their scattering wasn't calculated.
